# Thermodynamic integration for S10: K4TaNbVSbO12

Its self-consistent runs, the preliminary ones and those for corrections included. Energies and band edges depend on the cutoff and k-points, and different programs and functionals share no zero
| Program | Functional | Cutoff (eV) | Cell | Å³/atom | k-points | Energy (eV) | Pressure (GPa) | Largest force (eV/Å) |
| --- | --- | --- | --- | --- | --- | --- | --- | --- |
| VASP | r2scan+rvv10 | 600 | K12Ta3Nb3V3Sb3O36 | 12.349 | 10 | −811.32513 | 0.003 | 0.0476 |
| VASP | r2scan+rvv10 | 600 | K24Ta6Nb6V6Sb6O72 | 15.066 | 3 | −1569.02729 | −0.143 | 8.2990 |
| VASP | r2scan+rvv10 | 600 | K24Ta6Nb6V6Sb6O72 | 12.891 | 3 | −1584.92170 | −0.298 | 11.9619 |
| VASP | r2scan+rvv10 | 600 | K24Ta6Nb6V6Sb6O72 | 15.302 | 3 | −1530.11385 | 1.632 | 7.2775 |
| VASP | r2scan+rvv10 | 600 | K24Ta6Nb6V6Sb6O72 | 12.417 | 3 | −1615.84765 | −0.638 | 3.1989 |
| VASP | r2scan+rvv10 | 600 | K24Ta6Nb6V6Sb6O72 | 16.365 | 3 | −1521.45583 | −0.735 | 11.4490 |
| VASP | r2scan+rvv10 | 600 | K24Ta6Nb6V6Sb6O72 | 15.475 | 3 | −1541.57746 | 0.496 | 9.1871 |
| VASP | r2scan+rvv10 | 600 | K24Ta6Nb6V6Sb6O72 | 13.104 | 3 | −1590.78816 | −3.957 | 6.3326 |
| VASP | r2scan+rvv10 | 600 | K24Ta6Nb6V6Sb6O72 | 12.672 | 3 | −1602.24298 | −1.324 | 4.9817 |
| VASP | r2scan+rvv10 | 600 | K24Ta6Nb6V6Sb6O72 | 16.409 | 3 | −1538.09900 | −0.719 | 8.5379 |
| VASP | r2scan+rvv10 | 600 | K24Ta6Nb6V6Sb6O72 | 12.911 | 3 | −1604.56547 | −4.096 | 5.2620 |
| VASP | r2scan+rvv10 | 600 | K24Ta6Nb6V6Sb6O72 | 12.582 | 3 | −1612.80348 | −2.566 | 4.3623 |
| VASP | r2scan+rvv10 | 600 | K24Ta6Nb6V6Sb6O72 | 12.349 | 3 | −1607.26767 | 1.454 | 5.0618 |
| VASP | r2scan+rvv10 | 600 | K24Ta6Nb6V6Sb6O72 | 16.301 | 3 | −1515.44212 | 1.058 | 12.3364 |
